# Optical properties: CoSn4S2N2O12, polymorph S15

The nominal charges in CoSn4S2N2O12 are Co +2, Sn +4, S +6, N -3 and O -2.

Optical properties of CoSn4S2N2O12 in polymorph S15
Structure: S15 (P1), 42 atoms
Spins: collinear, with opposed sublattices, the lowest order found in this cell; U − J: Co 2.4 eV, as calculated in VASP for this composition, chosen within the range tried to match HSE06's moment
Method: independent electrons in r²SCAN+rVV10+U, shifted by 0.82 eV to HSE06's gap
Left out: excitons, local fields (not in the ±; a field response has them), transitions that need a phonon, spin–orbit coupling in the spectrum, bands over 26 eV up, transitions within an open shell
Not converged: absorption just above the edge, and so its onset and a film's efficiency
Not in the ±: the shift gives a least direct gap of 2.38 eV, above HSE06's own 2.33 at its few points (S15 (P1))


VASP, diagonal of the static dielectric tensor before the shift (principal values and birefringence use the whole tensor)
     E(ev)        X           Y           Z
    0.000000    3.385299    3.686600    3.466268

VASP, HSE06's levels at the band edges (eV)
 spin component 2
 k-point     5 :       0.4000    0.5000    0.0000
  band No.  band energies     occupation
    166       1.8103      1.00000
    167       2.3925      1.00000
    168       6.3137      0.00000
    169       6.5475      0.00000
 spin component 1
 k-point     1 :       0.0000    0.0000    0.0000
  band No.  band energies     occupation
    166       1.4425      1.00000
    167       2.0069      1.00000
    168       4.3417      0.00000
    169       5.5974      0.00000

Direct transitions in r²SCAN+rVV10+U, with oscillator strengths f along x, y, z
lowest: 1.559 eV at Γ in spin 2, (Co d 56%, S p 22% and O p 12%) → (Sn s 40%, O s 26% and O p 20%), f = 0.0437, 0.0725, 0.1679

First and highest prominent peaks of the mean ε₂ below 12 eV
2.66 eV: 0.19, Co d → Sn s 21% and Co d → O p 15%
9.78 eV: 3.55, O p → O p 19% and O p → Sn p 18%
11.04 eV: 4.59, O p → O p 17% and O p → Sn p 12%

Gap within each spin, in r²SCAN+U and in HSE06, both at 500 eV on a 3×2×1 mesh plus the band edges' points, with no rVV10 (eV)
spin 1: 1.15, 1.95
spin 2: 1.15, 1.95

Colour of daylight after 10 µm (CIELAB)
after the shift: L* 97, a* -14, b* 86
with no shift: L* 56, a* 27, b* 96

Values (± is the change between k-meshes, and at least the last digit; the spectrum's two meshes share their count along a₃)
Gap in r²SCAN+rVV10+U (eV): 1.13
Gap in HSE06 (eV): 1.95 ± 0.01
Least direct gap after the shift (eV): 2.38 ± 0.01
Mean electronic permittivity after the shift: 3.28 ± 0.01
Most that the missing bands could add to it, by the sum rule: 0.61
Mean permittivity with no shift: 3.51
Mean index at 589 nm: 1.865 ± 0.003
Birefringence at 589 nm without local fields: 0.079 ± 0.001
Energy at which absorption first reaches 1 per µm (eV): 2.57 ± 0.14
Absorption 0.5 eV above the least direct gap (1/µm): 0.0 ± 2.4
Ideal solar efficiency of a 500 nm film (%): 5.0 ± 1.0
Solar limit of a perfect absorber with the same gap (%): 23.9 ± 0.2



Wall time and hardware
r²SCAN+rVV10+U, self-consistent (for the spectrum), in VASP at 600 eV, 42 atoms of S15 (P1), 7 k-points, 208 bands: 2211 s on 16 CPU cores (AMD EPYC)
r²SCAN+rVV10+U, dielectric function at the held density (for the spectrum), in VASP at 600 eV, 42 atoms of S15 (P1), 6 k-points, 352 bands: 745 s on 16 CPU cores (AMD EPYC)
r²SCAN+rVV10+U, dielectric function at the held density (for the spectrum), in VASP at 600 eV, 42 atoms of S15 (P1), 10 k-points, 352 bands: 1224 s on 16 CPU cores (AMD EPYC)
r²SCAN+rVV10+U, dipoles at single k-points at the held density (for the spectrum), in VASP at 600 eV, 42 atoms of S15 (P1), 3 k-points, 224 bands: 457 s on 16 CPU cores (AMD EPYC)
r²SCAN+U, self-consistent (for HSE06's gap), in VASP at 500 eV, 42 atoms of S15 (P1), 4 k-points, 208 bands: 860 s on 16 CPU cores (AMD EPYC)
r²SCAN+U, continued with the band edges' points (for HSE06's gap), in VASP at 500 eV, 42 atoms of S15 (P1), 5 k-points, 208 bands: 279 s on 16 CPU cores (AMD EPYC)
HSE06, self-consistent from converged r²SCAN+U orbitals (for HSE06's gap), in VASP at 500 eV, 42 atoms of S15 (P1), 5 k-points, 176 bands: 3978 s on 16 CPU cores (AMD EPYC)
r²SCAN+U, self-consistent (for the error bar of HSE06's gap), in VASP at 500 eV, 42 atoms of S15 (P1), 4 k-points, 205 bands: 437 s on 16 CPU cores (AMD EPYC)
r²SCAN+U, continued with the band edges' points (for the error bar of HSE06's gap), in VASP at 500 eV, 42 atoms of S15 (P1), 5 k-points, 208 bands: 210 s on 16 CPU cores (AMD EPYC)
HSE06, self-consistent from converged r²SCAN+U orbitals (for the error bar of HSE06's gap), in VASP at 500 eV, 42 atoms of S15 (P1), 5 k-points, 176 bands: 2238 s on 16 CPU cores (AMD EPYC)

Further known sources of error: the limited number of empty bands.
